# Phonons of F1-1 in DFT: Na2Li3In2Cu3Ag2Sn4S2O12

Calculated with VASP (r²SCAN+rVV10) and phonopy.

## The displacements

| Run | Atom | Displacement (Å) | Energy above the undisplaced cell (meV) | Restoring force over displacement (eV/Å²) | Electronic steps |
| --- | --- | --- | --- | --- | --- |
| 1 | Li 1 | 0.0099 0.0174 −0.0000 | 0.77 | 3.746 | 15 |
| 2 | Li 1 | −0.0006 0.0109 0.0168 | 0.67 | 2.908 | 15 |
| 3 | Li 1 | 0.0106 −0.0169 0.0000 | 0.62 | 1.549 | 15 |
| 4 | Li 3 | 0.0099 0.0174 −0.0000 | 1.10 | 5.210 | 15 |
| 5 | Li 3 | −0.0006 0.0109 0.0168 | 0.47 | 3.193 | 16 |
| 6 | Li 3 | 0.0106 −0.0169 0.0000 | 0.92 | 4.567 | 16 |
| 7 | Li 5 | 0.0099 0.0174 −0.0000 | 0.22 | 2.260 | 15 |
| 8 | Li 5 | −0.0006 0.0109 0.0168 | 0.66 | 4.208 | 15 |
| 9 | Li 5 | 0.0106 −0.0169 0.0000 | 0.82 | 4.205 | 16 |
| 10 | O 7 | 0.0099 0.0174 −0.0000 | 3.36 | 16.715 | 15 |
| 11 | O 7 | −0.0006 0.0109 0.0168 | 3.09 | 16.282 | 16 |
| 12 | O 7 | 0.0106 −0.0169 0.0000 | 2.30 | 11.929 | 16 |
| 13 | O 9 | 0.0099 0.0174 −0.0000 | 2.20 | 10.273 | 15 |
| 14 | O 9 | −0.0006 0.0109 0.0168 | 2.90 | 14.177 | 15 |
| 15 | O 9 | 0.0106 −0.0169 0.0000 | 3.40 | 15.424 | 15 |
| 16 | O 11 | 0.0099 0.0174 −0.0000 | 3.32 | 15.395 | 16 |
| 17 | O 11 | −0.0006 0.0109 0.0168 | 2.26 | 9.549 | 16 |
| 18 | O 11 | 0.0106 −0.0169 0.0000 | 2.61 | 14.107 | 15 |
| 19 | O 13 | 0.0099 0.0174 −0.0000 | 2.49 | 11.879 | 15 |
| 20 | O 13 | −0.0006 0.0109 0.0168 | 3.54 | 17.811 | 15 |
| 21 | O 13 | 0.0106 −0.0169 0.0000 | 1.05 | 6.786 | 15 |
| 22 | O 15 | 0.0099 0.0174 −0.0000 | 1.20 | 7.035 | 16 |
| 23 | O 15 | −0.0006 0.0109 0.0168 | 2.17 | 12.223 | 16 |
| 24 | O 15 | 0.0106 −0.0169 0.0000 | 2.67 | 13.499 | 15 |
| 25 | O 17 | 0.0099 0.0174 −0.0000 | 3.51 | 17.518 | 15 |
| 26 | O 17 | −0.0006 0.0109 0.0168 | 1.47 | 7.178 | 15 |
| 27 | O 17 | 0.0106 −0.0169 0.0000 | 2.86 | 14.404 | 15 |
| 28 | O 19 | 0.0099 0.0174 −0.0000 | 2.85 | 13.426 | 16 |
| 29 | O 19 | −0.0006 0.0109 0.0168 | 3.52 | 17.273 | 15 |
| 30 | O 19 | 0.0106 −0.0169 0.0000 | 1.08 | 7.101 | 15 |
| 31 | O 21 | 0.0099 0.0174 −0.0000 | 1.52 | 7.483 | 15 |
| 32 | O 21 | −0.0006 0.0109 0.0168 | 2.70 | 13.294 | 15 |
| 33 | O 21 | 0.0106 −0.0169 0.0000 | 3.41 | 17.121 | 15 |
| 34 | O 23 | 0.0099 0.0174 −0.0000 | 3.38 | 16.009 | 17 |
| 35 | O 23 | −0.0006 0.0109 0.0168 | 1.72 | 7.695 | 16 |
| 36 | O 23 | 0.0106 −0.0169 0.0000 | 2.29 | 12.403 | 15 |
| 37 | O 25 | 0.0099 0.0174 −0.0000 | 3.26 | 16.172 | 16 |
| 38 | O 25 | −0.0006 0.0109 0.0168 | 1.65 | 7.902 | 17 |
| 39 | O 25 | 0.0106 −0.0169 0.0000 | 1.96 | 9.727 | 15 |
| 40 | O 27 | 0.0099 0.0174 −0.0000 | 1.53 | 6.233 | 18 |
| 41 | O 27 | −0.0006 0.0109 0.0168 | 2.05 | 9.743 | 15 |
| 42 | O 27 | 0.0106 −0.0169 0.0000 | 3.85 | 18.758 | 15 |
| 43 | O 29 | 0.0099 0.0174 −0.0000 | 2.22 | 11.413 | 15 |
| 44 | O 29 | −0.0006 0.0109 0.0168 | 3.18 | 16.230 | 15 |
| 45 | O 29 | 0.0106 −0.0169 0.0000 | 2.13 | 8.678 | 15 |
| 46 | Na 31 | 0.0099 0.0174 −0.0000 | 0.56 | 2.440 | 15 |
| 47 | Na 31 | −0.0006 0.0109 0.0168 | 0.57 | 2.821 | 16 |
| 48 | Na 31 | 0.0106 −0.0169 0.0000 | 0.50 | 2.329 | 18 |
| 49 | Na 33 | 0.0099 0.0174 −0.0000 | 0.49 | 2.539 | 15 |
| 50 | Na 33 | −0.0006 0.0109 0.0168 | 0.69 | 2.341 | 15 |
| 51 | Na 33 | 0.0106 −0.0169 0.0000 | 0.66 | 2.751 | 15 |
| 52 | S 35 | 0.0099 0.0174 −0.0000 | 1.19 | 6.831 | 15 |
| 53 | S 35 | −0.0006 0.0109 0.0168 | 2.02 | 7.399 | 16 |
| 54 | S 35 | 0.0106 −0.0169 0.0000 | 1.78 | 8.695 | 15 |
| 55 | S 37 | 0.0099 0.0174 −0.0000 | 1.39 | 5.570 | 15 |
| 56 | S 37 | −0.0006 0.0109 0.0168 | 0.15 | 5.349 | 16 |
| 57 | S 37 | 0.0106 −0.0169 0.0000 | 1.49 | 6.204 | 15 |
| 58 | Cu 39 | 0.0099 0.0174 −0.0000 | 0.74 | 6.217 | 16 |
| 59 | Cu 39 | −0.0006 0.0109 0.0168 | 1.34 | 6.762 | 15 |
| 60 | Cu 39 | 0.0106 −0.0169 0.0000 | 1.55 | 6.970 | 15 |
| 61 | Cu 41 | 0.0099 0.0174 −0.0000 | 0.65 | 4.813 | 15 |
| 62 | Cu 41 | −0.0006 0.0109 0.0168 | 1.57 | 8.107 | 15 |
| 63 | Cu 41 | 0.0106 −0.0169 0.0000 | 1.52 | 8.457 | 15 |
| 64 | Cu 43 | 0.0099 0.0174 −0.0000 | 2.14 | 9.268 | 16 |
| 65 | Cu 43 | −0.0006 0.0109 0.0168 | 2.16 | 7.550 | 16 |
| 66 | Cu 43 | 0.0106 −0.0169 0.0000 | 1.63 | 10.007 | 16 |
| 67 | Ag 45 | 0.0099 0.0174 −0.0000 | 1.45 | 7.518 | 16 |
| 68 | Ag 45 | −0.0006 0.0109 0.0168 | 2.09 | 7.281 | 15 |
| 69 | Ag 45 | 0.0106 −0.0169 0.0000 | 1.83 | 8.203 | 16 |
| 70 | Ag 47 | 0.0099 0.0174 −0.0000 | 0.76 | 3.505 | 15 |
| 71 | Ag 47 | −0.0006 0.0109 0.0168 | 0.11 | 2.617 | 15 |
| 72 | Ag 47 | 0.0106 −0.0169 0.0000 | 0.27 | 3.314 | 15 |
| 73 | In 49 | 0.0099 0.0174 −0.0000 | 2.18 | 10.170 | 15 |
| 74 | In 49 | −0.0006 0.0109 0.0168 | 1.40 | 9.193 | 15 |
| 75 | In 49 | 0.0106 −0.0169 0.0000 | 2.34 | 10.537 | 16 |
| 76 | In 51 | 0.0099 0.0174 −0.0000 | 2.25 | 12.265 | 16 |
| 77 | In 51 | −0.0006 0.0109 0.0168 | 2.20 | 12.656 | 15 |
| 78 | In 51 | 0.0106 −0.0169 0.0000 | 3.33 | 15.766 | 16 |
| 79 | Sn 53 | 0.0099 0.0174 −0.0000 | 5.41 | 27.772 | 15 |
| 80 | Sn 53 | −0.0006 0.0109 0.0168 | 4.87 | 24.192 | 15 |
| 81 | Sn 53 | 0.0106 −0.0169 0.0000 | 4.70 | 22.892 | 15 |
| 82 | Sn 55 | 0.0099 0.0174 −0.0000 | 4.03 | 20.962 | 15 |
| 83 | Sn 55 | −0.0006 0.0109 0.0168 | 4.06 | 20.764 | 15 |
| 84 | Sn 55 | 0.0106 −0.0169 0.0000 | 5.40 | 26.949 | 15 |
| 85 | Sn 57 | 0.0099 0.0174 −0.0000 | 5.05 | 25.079 | 15 |
| 86 | Sn 57 | −0.0006 0.0109 0.0168 | 5.10 | 25.098 | 15 |
| 87 | Sn 57 | 0.0106 −0.0169 0.0000 | 4.91 | 25.595 | 15 |
| 88 | Sn 59 | 0.0099 0.0174 −0.0000 | 4.53 | 22.372 | 16 |
| 89 | Sn 59 | −0.0006 0.0109 0.0168 | 5.19 | 25.457 | 16 |
| 90 | Sn 59 | 0.0106 −0.0169 0.0000 | 3.99 | 20.536 | 15 |
| 91 | Li 1 | −0.0099 −0.0174 0.0000 | 0.79 | 3.771 | 15 |
| 92 | Li 1 | 0.0006 −0.0109 −0.0168 | 0.68 | 3.277 | 16 |
| 93 | Li 1 | −0.0106 0.0169 −0.0000 | 0.42 | 3.854 | 15 |
| 94 | Li 3 | −0.0099 −0.0174 0.0000 | 0.64 | 4.387 | 15 |
| 95 | Li 3 | 0.0006 −0.0109 −0.0168 | 0.62 | 2.263 | 16 |
| 96 | Li 3 | −0.0106 0.0169 −0.0000 | 0.63 | 3.311 | 15 |
| 97 | Li 5 | −0.0099 −0.0174 0.0000 | 0.87 | 3.386 | 16 |
| 98 | Li 5 | 0.0006 −0.0109 −0.0168 | 1.02 | 3.142 | 15 |
| 99 | Li 5 | −0.0106 0.0169 −0.0000 | 0.67 | 3.539 | 15 |
| 100 | O 7 | −0.0099 −0.0174 0.0000 | 3.23 | 16.225 | 15 |
| 101 | O 7 | 0.0006 −0.0109 −0.0168 | 3.31 | 15.717 | 15 |
| 102 | O 7 | −0.0106 0.0169 −0.0000 | 2.39 | 11.508 | 15 |
| 103 | O 9 | −0.0099 −0.0174 0.0000 | 1.96 | 10.492 | 15 |
| 104 | O 9 | 0.0006 −0.0109 −0.0168 | 2.66 | 13.660 | 15 |
| 105 | O 9 | −0.0106 0.0169 −0.0000 | 2.86 | 15.869 | 15 |
| 106 | O 11 | −0.0099 −0.0174 0.0000 | 2.72 | 14.837 | 15 |
| 107 | O 11 | 0.0006 −0.0109 −0.0168 | 1.65 | 9.929 | 15 |
| 108 | O 11 | −0.0106 0.0169 −0.0000 | 3.13 | 14.562 | 17 |
| 109 | O 13 | −0.0099 −0.0174 0.0000 | 2.40 | 12.575 | 15 |
| 110 | O 13 | 0.0006 −0.0109 −0.0168 | 3.65 | 18.205 | 16 |
| 111 | O 13 | −0.0106 0.0169 −0.0000 | 1.66 | 6.749 | 15 |
| 112 | O 15 | −0.0099 −0.0174 0.0000 | 1.63 | 7.093 | 15 |
| 113 | O 15 | 0.0006 −0.0109 −0.0168 | 2.87 | 13.015 | 15 |
| 114 | O 15 | −0.0106 0.0169 −0.0000 | 2.60 | 12.856 | 15 |
| 115 | O 17 | −0.0099 −0.0174 0.0000 | 3.63 | 18.279 | 15 |
| 116 | O 17 | 0.0006 −0.0109 −0.0168 | 1.41 | 7.251 | 15 |
| 117 | O 17 | −0.0106 0.0169 −0.0000 | 2.71 | 13.501 | 15 |
| 118 | O 19 | −0.0099 −0.0174 0.0000 | 2.33 | 12.458 | 16 |
| 119 | O 19 | 0.0006 −0.0109 −0.0168 | 3.22 | 16.478 | 15 |
| 120 | O 19 | −0.0106 0.0169 −0.0000 | 1.75 | 7.030 | 15 |
| 121 | O 21 | −0.0099 −0.0174 0.0000 | 1.50 | 7.600 | 15 |
| 122 | O 21 | 0.0006 −0.0109 −0.0168 | 2.42 | 12.335 | 15 |
| 123 | O 21 | −0.0106 0.0169 −0.0000 | 3.56 | 17.799 | 15 |
| 124 | O 23 | −0.0099 −0.0174 0.0000 | 2.86 | 15.265 | 16 |
| 125 | O 23 | 0.0006 −0.0109 −0.0168 | 1.36 | 7.739 | 16 |
| 126 | O 23 | −0.0106 0.0169 −0.0000 | 2.88 | 13.452 | 16 |
| 127 | O 25 | −0.0099 −0.0174 0.0000 | 3.30 | 16.602 | 15 |
| 128 | O 25 | 0.0006 −0.0109 −0.0168 | 1.48 | 7.690 | 16 |
| 129 | O 25 | −0.0106 0.0169 −0.0000 | 1.79 | 9.006 | 15 |
| 130 | O 27 | −0.0099 −0.0174 0.0000 | 0.97 | 6.237 | 16 |
| 131 | O 27 | 0.0006 −0.0109 −0.0168 | 2.02 | 10.594 | 15 |
| 132 | O 27 | −0.0106 0.0169 −0.0000 | 3.59 | 18.432 | 15 |
| 133 | O 29 | −0.0099 −0.0174 0.0000 | 2.42 | 11.770 | 15 |
| 134 | O 29 | 0.0006 −0.0109 −0.0168 | 3.43 | 16.852 | 15 |
| 135 | O 29 | −0.0106 0.0169 −0.0000 | 1.37 | 8.816 | 18 |
| 136 | Na 31 | −0.0099 −0.0174 0.0000 | 0.73 | 3.680 | 15 |
| 137 | Na 31 | 0.0006 −0.0109 −0.0168 | 0.50 | 3.007 | 15 |
| 138 | Na 31 | −0.0106 0.0169 −0.0000 | 0.52 | 2.123 | 15 |
| 139 | Na 33 | −0.0099 −0.0174 0.0000 | 0.62 | 2.732 | 15 |
| 140 | Na 33 | 0.0006 −0.0109 −0.0168 | 0.51 | 3.650 | 15 |
| 141 | Na 33 | −0.0106 0.0169 −0.0000 | 0.36 | 2.678 | 15 |
| 142 | S 35 | −0.0099 −0.0174 0.0000 | 1.60 | 7.107 | 15 |
| 143 | S 35 | 0.0006 −0.0109 −0.0168 | 0.95 | 7.420 | 15 |
| 144 | S 35 | −0.0106 0.0169 −0.0000 | 1.62 | 8.257 | 15 |
| 145 | S 37 | −0.0099 −0.0174 0.0000 | 0.80 | 5.364 | 15 |
| 146 | S 37 | 0.0006 −0.0109 −0.0168 | 2.03 | 5.550 | 16 |
| 147 | S 37 | −0.0106 0.0169 −0.0000 | 1.06 | 6.519 | 15 |
| 148 | Cu 39 | −0.0099 −0.0174 0.0000 | 1.78 | 6.378 | 15 |
| 149 | Cu 39 | 0.0006 −0.0109 −0.0168 | 1.34 | 6.617 | 16 |
| 150 | Cu 39 | −0.0106 0.0169 −0.0000 | 1.25 | 7.065 | 16 |
| 151 | Cu 41 | −0.0099 −0.0174 0.0000 | 1.23 | 4.611 | 15 |
| 152 | Cu 41 | 0.0006 −0.0109 −0.0168 | 1.63 | 7.936 | 15 |
| 153 | Cu 41 | −0.0106 0.0169 −0.0000 | 1.84 | 8.328 | 15 |
| 154 | Cu 43 | −0.0099 −0.0174 0.0000 | 1.55 | 9.187 | 18 |
| 155 | Cu 43 | 0.0006 −0.0109 −0.0168 | 0.90 | 7.707 | 15 |
| 156 | Cu 43 | −0.0106 0.0169 −0.0000 | 2.40 | 10.164 | 15 |
| 157 | Ag 45 | −0.0099 −0.0174 0.0000 | 1.50 | 7.359 | 16 |
| 158 | Ag 45 | 0.0006 −0.0109 −0.0168 | 0.84 | 7.328 | 15 |
| 159 | Ag 45 | −0.0106 0.0169 −0.0000 | 1.52 | 8.472 | 15 |
| 160 | Ag 47 | −0.0099 −0.0174 0.0000 | 0.67 | 3.633 | 15 |
| 161 | Ag 47 | 0.0006 −0.0109 −0.0168 | 0.89 | 2.397 | 15 |
| 162 | Ag 47 | −0.0106 0.0169 −0.0000 | 1.11 | 3.401 | 16 |
| 163 | In 49 | −0.0099 −0.0174 0.0000 | 1.84 | 9.991 | 16 |
| 164 | In 49 | 0.0006 −0.0109 −0.0168 | 2.22 | 8.991 | 15 |
| 165 | In 49 | −0.0106 0.0169 −0.0000 | 1.89 | 10.611 | 15 |
| 166 | In 51 | −0.0099 −0.0174 0.0000 | 2.70 | 12.368 | 15 |
| 167 | In 51 | 0.0006 −0.0109 −0.0168 | 2.95 | 13.081 | 15 |
| 168 | In 51 | −0.0106 0.0169 −0.0000 | 2.97 | 15.765 | 16 |
| 169 | Sn 53 | −0.0099 −0.0174 0.0000 | 5.65 | 27.583 | 15 |
| 170 | Sn 53 | 0.0006 −0.0109 −0.0168 | 4.78 | 24.067 | 16 |
| 171 | Sn 53 | −0.0106 0.0169 −0.0000 | 4.46 | 22.994 | 15 |
| 172 | Sn 55 | −0.0099 −0.0174 0.0000 | 4.33 | 20.834 | 15 |
| 173 | Sn 55 | 0.0006 −0.0109 −0.0168 | 4.25 | 20.749 | 15 |
| 174 | Sn 55 | −0.0106 0.0169 −0.0000 | 5.43 | 27.229 | 15 |
| 175 | Sn 57 | −0.0099 −0.0174 0.0000 | 5.05 | 25.437 | 15 |
| 176 | Sn 57 | 0.0006 −0.0109 −0.0168 | 5.00 | 25.355 | 15 |
| 177 | Sn 57 | −0.0106 0.0169 −0.0000 | 5.24 | 25.115 | 16 |
| 178 | Sn 59 | −0.0099 −0.0174 0.0000 | 4.42 | 22.399 | 15 |
| 179 | Sn 59 | 0.0006 −0.0109 −0.0168 | 4.97 | 25.362 | 16 |
| 180 | Sn 59 | −0.0106 0.0169 −0.0000 | 4.22 | 20.509 | 16 |

## The run that the report quotes

```
DAV:  10    -0.714049856719E+03   -0.31586E-03   -0.35438E-03  8992   0.238E-01    0.128E-01
DAV:  11    -0.714049897480E+03   -0.40761E-04   -0.75289E-04  7608   0.113E-01    0.966E-02
DAV:  12    -0.714049862401E+03    0.35079E-04   -0.24734E-04  6936   0.109E-01    0.501E-02
DAV:  13    -0.714049822669E+03    0.39732E-04   -0.13611E-04  7744   0.876E-02    0.466E-02
DAV:  14    -0.714049832246E+03   -0.95767E-05   -0.61527E-05  6440   0.650E-02    0.218E-02
DAV:  15    -0.714049835104E+03   -0.28584E-05   -0.21053E-05  5232   0.269E-02    0.167E-02
DAV:  16    -0.714049835172E+03   -0.68459E-07   -0.72317E-06  4704   0.204E-02
   1 F= -.71404984E+03 E0= -.71404984E+03  d E =-.254253E-46
```

```
  FREE ENERGIE OF THE ION-ELECTRON SYSTEM (eV)
  ---------------------------------------------------
  free  energy   TOTEN  =      -714.04983517 eV

  energy  without entropy=     -714.04983517  energy(sigma->0) =     -714.04983517
 POSITION                                       TOTAL-FORCE (eV/Angst)
 -----------------------------------------------------------------------------------
      4.52745     -1.10362      4.67611        -0.016681      0.009065     -0.006844
      4.26432      7.87272      4.65638        -0.017586      0.007620     -0.011459
      4.42437      1.37590      5.90657        -0.000903     -0.000464      0.013752
      4.16124     10.35224      5.88683        -0.023134      0.000507      0.011405
      1.69790      0.33026      0.37300         0.016006      0.011493      0.034224
      7.06357      0.32047      0.36924         0.011501      0.012805      0.013386
      5.06981      7.30759      6.31940         0.004708      0.008533      0.002116
      5.33294     -1.66875      6.33913        -0.001304     -0.001117      0.004852
      2.55150     -1.12582      4.71147        -0.023583      0.027955      0.025497
      7.91717     -1.13561      4.70772        -0.015911      0.002213     -0.005329
      7.74431      6.75143      7.60917        -0.005396     -0.015229     -0.008930
      2.37864      6.76122      7.61293        -0.003362     -0.016197     -0.015419
      5.86542      9.00751      8.28151         0.013639     -0.010077     -0.007117
      6.12855      0.03117      8.30124         0.009209     -0.011486      0.008083
      6.09169      9.96713      5.53431        -0.047867      0.054211      0.153183
      6.35482      0.99079      5.55405         0.003104      0.007939      0.015820
      3.38570      0.36944      7.15125        -0.008452      0.010552     -0.014101
      3.12257      9.34579      7.13151         0.006996      0.004353     -0.006444
      2.75000      0.16829      1.96516        -0.053742      0.044138      0.166053
      8.11567      0.15850      1.96140        -0.002187     -0.012582     -0.000194
      5.22074      0.75060      0.51442         0.016061      0.005171     -0.016321
      5.48387     -8.22574      0.53416        -0.003917      0.008499     -0.014677
      5.11121      8.64095      3.15029         0.061089      0.042904      0.045079
      5.37434     -0.33539      3.17002         0.011241     -0.009632      0.008682
      0.84185      2.29316      2.83497        -0.006322      0.026511      0.013181
      6.20752      2.28338      2.83121        -0.006585      0.000846     -0.001604
      3.69233      2.87719      1.20573        -0.015622      0.006607     -0.002900
      9.05800      2.86740      1.20197        -0.018660     -0.002984     -0.003314
      3.47613      1.74337      4.11844         0.011359      0.051499      0.050461
      8.84180      1.73358      4.11469        -0.013730      0.019164      0.008128
      1.72931      2.20840      7.56811         0.001150      0.006172      0.007927
      7.09498      2.19861      7.56435        -0.000162      0.000995     -0.000737
      4.14738      7.53079      1.10616        -0.002635      0.005780     -0.013641
      4.41051     -1.44555      1.12590        -0.013734      0.008371     -0.013406
      6.96499     -3.06917      1.65179         0.006572      0.005856     -0.032427
      6.70186      5.90717      1.63205         0.008012      0.000748     -0.031048
      4.23176      3.65664      7.10701        -0.023360     -0.005819      0.049479
      9.59743      3.64685      7.10325        -0.020822     -0.006482      0.049842
      3.56233      3.61980      4.86701         0.018657      0.027447     -0.007444
      8.92800      3.61001      4.86326         0.017311      0.017484     -0.011969
      2.49221      5.04396      6.60883         0.022879      0.007155      0.001994
      7.85788      5.03417      6.60507         0.023230      0.006693      0.000366
      5.51865     -3.59335      6.00546         0.003513     -0.016656     -0.024487
      5.25552      5.38300      5.98572         0.005286     -0.019443     -0.025895
      0.95531      3.42478      4.95787        -0.017483      0.036989     -0.038797
      6.32098      3.41499      4.95411        -0.008591      0.004761     -0.041337
      4.80528      5.25613      3.23035         0.021552     -0.011860      0.029920
      5.06841     -3.72021      3.25009         0.020279     -0.011865      0.029690
      2.25332      5.76170      4.08998        -0.015934      0.006139      0.021569
      7.61899      5.75191      4.08622        -0.021678      0.011808      0.016578
      1.72943      3.50653      1.37694         0.007546      0.003582      0.012823
      7.09510      3.49674      1.37319         0.001585      0.015506      0.019119
      6.83937      8.30494      6.56084         0.015343     -0.062846      0.043828
      7.10250     -0.67140      6.58058        -0.000326      0.002360     -0.007554
      4.37844     -1.11647      8.11883         0.016577     -0.007159      0.012445
      4.11531      7.85987      8.09910         0.001747     -0.004577      0.017683
      4.42839      1.28621      2.33840        -0.043142     -0.055197     -0.030512
      9.79406      1.27642      2.33464         0.037496     -0.042622      0.000598
      1.76874      0.55035      3.71075         0.056838     -0.195198     -0.484166
      7.13498      0.52968      3.69022         0.002326     -0.010939     -0.009693
 -----------------------------------------------------------------------------------
    total drift:                               -0.015696     -0.001784      0.006511
```

## Frequencies at the wave vectors that the supercell holds, in THz

(0.500, 0.500, 0.500): 1.28 1.42 1.48 1.84 2.07 2.08 2.34 2.50 2.60 2.70 2.73 2.80 2.87 2.96 3.07 3.19 3.35 3.40 3.49 3.67 3.92 4.03 4.18 4.20 4.31 4.46 4.51 4.69 4.87 5.02 5.32 5.48 5.62 5.89 5.98 6.03 6.08 6.26 6.35 6.62 6.67 6.84 6.94 7.00 7.44 7.61 7.94 8.03 8.20 8.73 8.94 9.25 9.39 9.74 9.79 10.02 10.64 10.78 11.52 11.73 12.44 12.73 12.95 12.99 13.43 13.70 13.74 13.90 14.11 14.21 14.56 14.70 14.81 15.23 15.39 15.45 15.67 16.06 16.20 16.62 16.93 17.20 17.55 17.62 17.88 18.52 18.90 19.16 19.57 19.85

Further known sources of error: the PAW files or their frozen cores; the phonons' missing dipole–dipole term.
